# A search for the whole electrode reaction for S1: CeCr2AgO8

Its self-consistent runs, the preliminary ones and those for corrections included. Energies and band edges depend on the cutoff and k-points, and different programs and functionals share no zero
| Program | Functional | Cutoff (eV) | Cell | Å³/atom | k-points | Energy (eV) | Pressure (GPa) | Largest force (eV/Å) |
| --- | --- | --- | --- | --- | --- | --- | --- | --- |
| VASP | r2scan+rvv10 (spin) | 500 | Ce1O2 | 13.376 | 10 | −53.44395 |  | 0.0000 |
| VASP | r2scan+rvv10 | 600 | Ce1O2 | 13.320 | 8 | −53.45050 | −0.013 | 0.0000 |
| VASP | r2scan+rvv10 | 600 | Ce1O2 | 13.320 | 29 | −53.45073 | −0.040 | 0.0000 |
| VASP | r2scan+rvv10 (spin) | 500 | Cr2O4 | 9.446 | 15 | −69.44684 |  | 0.5802 |
| VASP | r2scan+rvv10 (spin) | 600 | Cr2O4 | 9.347 | 24 | −69.55404 | 0.159 | 0.0104 |
| VASP | r2scan+rvv10 | 500 | Cr2O4 | 9.347 | 36 | −67.06453 |  | 0.4733 |
| VASP | r2scan+rvv10 (spin) | 500 | Cr2O4 | 9.347 | 36 | −69.50842 |  | 0.0402 |
| VASP | r2scan+rvv10 (spin) | 500 | Cr2O4 | 9.347 | 36 | −69.07031 |  | 0.0189 |
| VASP | r2scan+rvv10 (spin) | 500 | Cr4O8 | 9.347 | 27 | −138.33828 |  | 0.5509 |
| VASP | r2scan+rvv10 (spin) | 500 | Cr2O4 | 9.347 | 36 | −69.50250 |  | 0.0164 |
| VASP | r2scan+rvv10 (spin) | 500 | Cr4O8 | 9.347 | 28 | −138.38355 |  | 0.1858 |
| VASP | r2scan+rvv10 (spin) | 500 | Cr4O8 | 9.347 | 20 | −138.32255 |  | 0.5496 |
| VASP | r2scan+rvv10 (spin) | 500 | Cr2O4 | 10.667 | 33 | −68.79815 |  | 0.2760 |
| VASP | r2scan+rvv10 (spin) | 500 | Cr2O4 | 10.667 | 33 | −68.33418 |  | 0.6252 |
| VASP | r2scan+rvv10 (spin) | 500 | Cr4O8 | 10.667 | 18 | −136.88034 |  | 0.5671 |
| VASP | r2scan+rvv10 (spin) | 600 | Cr4O8 | 9.329 | 15 | −138.52762 | 0.012 | 0.0085 |
| VASP | r2scan+rvv10 (spin) | 600 | Cr2O4 | 9.347 | 90 | −69.55144 | 0.165 | 0.0389 |
| VASP | r2scan+rvv10 (spin) | 600 | Cr4O8 | 9.329 | 50 | −138.52613 | 0.019 | 0.0126 |
| VASP | r2scan+rvv10 (spin) | 500 | Cr4Ag4O14 | 14.417 | 14 | −252.02058 |  | 0.5790 |
| VASP | r2scan+rvv10 | 600 | Cr4Ag4O14 | 12.782 | 10 | −252.68098 | −0.018 | 0.0213 |
| VASP | r2scan+rvv10 | 600 | Cr4Ag4O14 | 12.779 | 10 | −252.68091 | −0.023 | 0.0058 |
| VASP | r2scan+rvv10 | 600 | Cr4Ag4O14 | 12.779 | 38 | −252.68168 | −0.033 | 0.0062 |
| VASP | r2scan+rvv10 (spin) | 500 | Cr4Ag4O14 | 14.417 | 26 | −252.01988 |  | 0.5800 |
| VASP | r2scan+rvv10 (spin) | 500 | Cr4Ag4O14 | 14.417 | 26 | −252.01989 |  | 0.5796 |
| VASP | r2scan+rvv10 | 500 | Cr4Ag4O14 | 12.779 | 10 | −252.52367 |  | 0.0121 |
| VASP | r2scan+rvv10 (spin) | 500 | Cr4Ag4O14 | 14.417 | 26 | −252.01989 |  | 0.5792 |
| VASP | r2scan+rvv10 (spin) | 500 | Cr2O4 | 9.441 | 15 | −69.49959 |  | 0.0066 |
| VASP | r2scan+rvv10 (spin) | 600 | Cr2O4 | 9.351 | 24 | −69.55397 | 0.070 | 0.0089 |
| VASP | r2scan+rvv10 | 500 | Cr2O4 | 9.351 | 36 | −67.06224 |  | 0.4784 |
| VASP | r2scan+rvv10 (spin) | 500 | Cr2O4 | 9.351 | 36 | −69.50834 |  | 0.0333 |
| VASP | r2scan+rvv10 (spin) | 500 | Cr2O4 | 9.351 | 36 | −69.07006 |  | 0.0233 |
| VASP | r2scan+rvv10 (spin) | 500 | Cr4O8 | 9.351 | 18 | −138.33702 |  | 0.5544 |
| VASP | r2scan+rvv10 (spin) | 500 | Cr2O4 | 9.351 | 36 | −69.50260 |  | 0.0087 |
| VASP | r2scan+rvv10 (spin) | 500 | Cr4O8 | 9.351 | 28 | −138.38333 |  | 0.1787 |
| VASP | r2scan+rvv10 (spin) | 500 | Cr4O8 | 9.351 | 20 | −138.32241 |  | 0.5362 |
| VASP | r2scan+rvv10 (spin) | 500 | Cr2O4 | 10.671 | 33 | −68.79477 |  | 0.2730 |
| VASP | r2scan+rvv10 (spin) | 500 | Cr2O4 | 10.671 | 33 | −68.33126 |  | 0.6328 |
| VASP | r2scan+rvv10 (spin) | 500 | Cr4O8 | 10.671 | 18 | −136.87305 |  | 0.5643 |
| VASP | r2scan+rvv10 (spin) | 600 | Cr2O4 | 9.351 | 90 | −69.55148 | 0.059 | 0.0321 |
| VASP | r2scan+rvv10 (spin) | 500 | Cr4Ag4O14 | 13.653 | 14 | −252.29345 |  | 0.5054 |
| VASP | r2scan+rvv10 | 600 | Cr4Ag4O14 | 12.775 | 10 | −252.68067 | 0.044 | 0.0233 |
| VASP | r2scan+rvv10 | 600 | Cr4Ag4O14 | 12.775 | 38 | −252.68161 | −0.000 | 0.0224 |
| VASP | r2scan+rvv10 (spin) | 500 | Li16Ag10 | 16.644 | 4 | −255.78472 |  | 0.0268 |
| VASP | r2scan+rvv10 | 600 | Li16Ag10 | 16.288 | 4 | −256.07207 | 0.005 | 0.0150 |
| VASP | r2scan+rvv10 (spin) | 500 | Li16Ag10 | 16.288 | 8 | −255.66946 |  | 0.0608 |
| VASP | r2scan+rvv10 | 500 | Li16Ag10 | 16.288 | 8 | −255.66945 |  | 0.0631 |
| VASP | r2scan+rvv10 | 600 | Li16Ag10 | 16.288 | 10 | −255.95654 | 0.003 | 0.0563 |
| VASP | r2scan+rvv10 (spin) | 500 | Li2O1 | 7.961 | 16 | −19.90133 |  | 0.0000 |
| VASP | r2scan+rvv10 | 600 | Li2O1 | 7.968 | 10 | −19.90801 | 0.002 | 0.0000 |
| VASP | r2scan+rvv10 | 600 | Li2O1 | 7.968 | 35 | −19.90823 | 0.003 | 0.0000 |
| VASP | r2scan+rvv10 (spin) | 500 | Li4Ce4O8 | 12.603 | 11 | −233.61823 |  | 0.0711 |
| VASP | r2scan+rvv10 (spin) | 600 | Li4Ce4O8 | 12.504 | 11 | −233.68752 | −0.026 | 0.0137 |
| VASP | r2scan+rvv10 (spin) | 600 | Li4Ce4O8 | 12.504 | 46 | −233.68775 | −0.015 | 0.0128 |
| VASP | r2scan+rvv10 | 500 | Li4Ce4O8 | 12.504 | 17 | −231.60277 |  | 0.2530 |
| VASP | r2scan+rvv10 (spin) | 500 | Li4Ce4O8 | 12.504 | 17 | −233.65178 |  | 0.0323 |
| VASP | r2scan+rvv10 (spin) | 500 | Li4Ce4O8 | 12.504 | 17 | −233.63273 |  | 0.0310 |
| VASP | r2scan+rvv10 (spin) | 500 | Li4Ce4O8 | 12.504 | 17 | −233.64119 |  | 0.0335 |
| VASP | r2scan+rvv10 (spin) | 500 | Li4Ce4O8 | 12.504 | 17 | −233.63746 |  | 0.0316 |
| VASP | r2scan+rvv10 (spin) | 600 | Li4Ce4O8 | 12.504 | 36 | −233.68770 | −0.014 | 0.0128 |
| VASP | r2scan+rvv10 (spin) | 500 | Cr1 | 11.287 | 29 | −16.23287 |  | 0.0000 |
| VASP | r2scan+rvv10 | 600 | Cr1 | 11.220 | 72 | −16.24287 | 0.276 | 0.0000 |
| VASP | r2scan+rvv10 (spin) | 500 | Cr1 | 11.220 | 145 | −16.23006 |  | 0.0000 |
| VASP | r2scan+rvv10 | 500 | Cr1 | 11.220 | 145 | −16.23006 |  | 0.0000 |
| VASP | r2scan+rvv10 (spin) | 500 | Cr2 | 11.220 | 85 | −32.76103 |  | 0.0000 |
| VASP | r2scan+rvv10 (spin) | 500 | Cr2 | 11.220 | 333 | −32.45918 |  | 0.0000 |
| VASP | r2scan+rvv10 (spin) | 500 | Cr4 | 11.220 | 45 | −64.91827 |  | 0.0000 |
| VASP | r2scan+rvv10 (spin) | 500 | Cr4 | 11.220 | 115 | −64.92088 |  | 0.0002 |
| VASP | r2scan+rvv10 (spin) | 500 | Cr1 | 12.804 | 120 | −16.06865 |  | 0.0000 |
| VASP | r2scan+rvv10 (spin) | 500 | Cr2 | 12.804 | 70 | −32.92302 |  | 0.0000 |
| VASP | r2scan+rvv10 (spin) | 500 | Cr1 | 12.804 | 125 | −16.07335 |  | 0.0000 |
| VASP | r2scan+rvv10 (spin) | 600 | Cr2 | 12.816 | 44 | −32.94924 | −0.128 | 0.0000 |
| VASP | r2scan+rvv10 (spin) | 600 | Cr2 | 12.816 | 168 | −32.94985 | −0.246 | 0.0000 |
| VASP | r2scan+rvv10 (spin) | 500 | Cr1 | 12.816 | 120 | −16.06648 |  | 0.0000 |
| VASP | r2scan+rvv10 (spin) | 500 | Cr2 | 12.816 | 70 | −32.92280 |  | 0.0000 |
| VASP | r2scan+rvv10 (spin) | 500 | Cr1 | 12.816 | 125 | −16.07104 |  | 0.0000 |
| VASP | r2scan+rvv10 (spin) | 500 | Cr2 | 12.816 | 333 | −32.14677 |  | 0.0000 |
| VASP | r2scan+rvv10 (spin) | 500 | Cr1 | 12.816 | 145 | −16.07359 |  | 0.0000 |
| VASP | r2scan+rvv10 (spin) | 500 | Ag2Li2 | 15.945 | 12 | −46.17970 |  | 0.0000 |
| VASP | r2scan+rvv10 | 600 | Ag2Li2 | 15.832 | 21 | −46.16756 | −0.049 | 0.0000 |
| VASP | r2scan+rvv10 (spin) | 500 | Ag2Li2 | 15.832 | 48 | −46.18373 |  | 0.0000 |
| VASP | r2scan+rvv10 | 500 | Ag2Li2 | 15.832 | 48 | −46.18373 |  | 0.0000 |
| VASP | r2scan+rvv10 | 600 | Ag2Li2 | 15.832 | 180 | −46.22220 | −0.619 | 0.0000 |
| VASP | r2scan+rvv10 (spin) | 500 | Ce16O24 | 17.503 | 3 | −775.31769 |  | 0.0686 |
| VASP | r2scan+rvv10 (spin) | 600 | Ce16O24 | 17.403 | 4 | −775.42415 | 0.016 | 0.0041 |
| VASP | r2scan+rvv10 | 500 | Ce16O24 | 17.403 | 4 | −768.89069 |  | 0.6403 |
| VASP | r2scan+rvv10 (spin) | 500 | Ce16O24 | 17.403 | 4 | −774.35226 |  | 0.2907 |
| VASP | r2scan+rvv10 (spin) | 500 | Ce16O24 | 17.403 | 4 | −774.21526 |  | 0.2486 |
| VASP | r2scan+rvv10 (spin) | 500 | Ce16O24 | 17.403 | 8 | −775.14166 |  | 0.1646 |
| VASP | r2scan+rvv10 (spin) | 600 | Ce16O24 | 17.317 | 5 | −775.14276 | 0.020 | 0.0266 |
| VASP | r2scan+rvv10 (spin) | 600 | Ce16O24 | 17.317 | 8 | −775.13384 | −0.025 | 0.1268 |
